# Powder patterns and thermal motion: CaSm5Po4P3, polymorph S46

DFT here is VASP in r²SCAN+rVV10.

The nominal charges in CaSm5Po4P3 are Ca +2, Sm +3, Po -2 and P -3.

Conventional cell of polymorph S46 at 300 K, from DFT's static cell and PET-MAD's expansion by zero-point and thermal motion together
| Space group | a (Å) | b | c | α (°) | β | γ |
| --- | --- | --- | --- | --- | --- | --- |
| Pm | 7.306 | 4.273 | 26.364 | 90.0 | 90.4 | 90.0 |

Its highest X-ray peaks from 2θ = 3.1° to 70°, simulated for a wavelength of 1.5406 Å and lines 0.12° wide, each given by the reflection that adds the most at its top
| h k l | d (Å) | 2θ (°) | Peak's height (highest = 100) |
| --- | --- | --- | --- |
| 0 0 1 | 26.363 | 3.35 | 81 |
| 1 1 1 | 3.651 | 24.36 | 38 |
| 1 1 −5 | 3.027 | 29.48 | 42 |
| 1 1 6 | 2.820 | 31.70 | 38 |
| 1 1 7 | 2.631 | 34.06 | 100 |
| 3 1 0 | 2.116 | 42.70 | 66 |

Mean square displacements in S46 at 300 K, in PET-MAD (Å²)
| P | Ca | Sm | Po |
| --- | --- | --- | --- |
| 0.0108 | 0.0117 | 0.0134 | 0.0133 |

Limits and warnings
Texture, absorption, anomalous scattering and diffuse scattering are left out. The thermal strain of S46 has less symmetry than DFT's Pm, and is averaged over that group. The part left out reaches 0.15% in one direction, against 0.79% for the whole strain, and would split some lines if it were real.
The peaks' angles have no error bar, since PET-MAD's relaxed structure is too far from DFT's for their lines to be compared.
For these phonons DFT's structure of S46 was relaxed afresh in PET-MAD, which changed it by −6.3% in volume and up to 0.62 Å in an atom's place. Only the thermal motion and expansion come from the result, which can differ from the search's structure too.
As relaxed in the potential, S46 has only the symmetry P1 within the tolerance used, so tensors' entries that DFT's Pm forbids, and small differences between its equal sites, shouldn't be trusted. This potential isn't exactly invariant under rotation, so that need not be a real distortion.
In S46 45% of the rms force at 600 K isn't harmonic, so its values at that temperature and above are rough.
For Sm in S46 42% of the rms force isn't harmonic at 300 K, so that element's motion is rough from there.
No separate long-range electric term is added to the phonons, so the splitting of longitudinal from transverse optical modes is missing at Γ and rough near it.
No neutron scattering length is tabulated for Po in pymatgen, so there is no neutron pattern.

Potential
The potential here is PET-MAD (pet-mad-s v1.6.0), an open one that learned r²SCAN and covers these elements. It has no spin–orbit coupling, and no bar covers that. Po is given a mass of 208.98, and the heat and damage of radioactive decay are left out.
